# A search for the whole electrode reaction for F1-1: K16CaPb11Br32O4

Its self-consistent runs, the preliminary ones and those for corrections included. Energies and band edges depend on the cutoff and k-points, and different programs and functionals share no zero
| Program | Functional | Cutoff (eV) | Cell | Å³/atom | k-points | Energy (eV) | Pressure (GPa) | Largest force (eV/Å) |
| --- | --- | --- | --- | --- | --- | --- | --- | --- |
| VASP | r2scan+rvv10 (spin) | 500 | K1Br1 | 36.099 | 8 | −25.18646 |  | 0.0000 |
| VASP | r2scan+rvv10 | 600 | K1Br1 | 34.927 | 8 | −25.19224 | 0.014 | 0.0000 |
| VASP | r2scan+rvv10 | 600 | K1Br1 | 34.927 | 20 | −25.19265 | 0.019 | 0.0000 |
| VASP | r2scan+rvv10 (spin) | 500 | K4Pb8Br20 | 32.580 | 5 | −780.31902 |  | 0.0460 |
| VASP | r2scan+rvv10 | 600 | K4Pb8Br20 | 31.246 | 3 | −780.49925 | −0.001 | 0.0150 |
| VASP | r2scan+rvv10 | 600 | K4Pb8Br20 | 31.246 | 10 | −780.49848 | 0.005 | 0.0187 |
| VASP | r2scan+rvv10 (spin) | 500 | Pb12Br8O8 | 26.248 | 6 | −852.57243 |  | 0.0310 |
| VASP | r2scan+rvv10 | 600 | Pb12Br8O8 | 25.278 | 3 | −852.62087 | 0.001 | 0.0035 |
| VASP | r2scan+rvv10 | 600 | Pb12Br8O8 | 25.279 | 12 | −852.67798 | −0.047 | 0.0152 |
| VASP | r2scan+rvv10 (spin) | 500 | Br2Ca1O2Pb2 | 25.223 | 13 | −173.07830 |  | 0.0782 |
| VASP | r2scan+rvv10 | 600 | Br2Ca1O2Pb2 | 23.853 | 9 | −173.12660 | 0.025 | 0.0097 |
| VASP | r2scan+rvv10 | 600 | Br2Ca1O2Pb2 | 23.853 | 40 | −173.12955 | 0.001 | 0.0109 |
| VASP | r2scan+rvv10 (spin) | 500 | Li1Br1 | 20.878 | 10 | −20.60768 |  | 0.0000 |
| VASP | r2scan+rvv10 | 600 | Li1Br1 | 20.242 | 8 | −20.60864 | 0.021 | 0.0000 |
| VASP | r2scan+rvv10 | 600 | Li1Br1 | 20.242 | 29 | −20.61835 | −0.082 | 0.0000 |
| VASP | r2scan+rvv10 (spin) | 500 | Ca1O1 | 13.799 | 16 | −24.02246 |  | 0.0000 |
| VASP | r2scan+rvv10 | 600 | Ca1O1 | 13.624 | 10 | −24.03012 | 0.025 | 0.0000 |
| VASP | r2scan+rvv10 | 600 | Ca1O1 | 13.624 | 35 | −24.03066 | 0.009 | 0.0000 |
| VASP | r2scan+rvv10 (spin) | 500 | Li2O1 | 7.961 | 16 | −19.90133 |  | 0.0000 |
| VASP | r2scan+rvv10 | 600 | Li2O1 | 7.968 | 10 | −19.90801 | 0.002 | 0.0000 |
| VASP | r2scan+rvv10 | 600 | Li2O1 | 7.968 | 35 | −19.90823 | 0.003 | 0.0000 |
| VASP | r2scan+rvv10 (spin) | 500 | Li30Pb8 | 19.322 | 3 | −579.78256 |  | 0.0607 |
| VASP | r2scan+rvv10 | 600 | Li30Pb8 | 19.120 | 4 | −580.10909 | 0.016 | 0.0137 |
| VASP | r2scan+rvv10 | 600 | Li30Pb8 | 19.120 | 8 | −580.08056 | −0.078 | 0.0127 |
| VASP | r2scan+rvv10 (spin) | 500 | K8Li4Br12 | 31.038 | 5 | −283.89147 |  | 0.0260 |
| VASP | r2scan+rvv10 | 600 | K8Li4Br12 | 29.891 | 4 | −283.98665 | −0.004 | 0.0179 |
| VASP | r2scan+rvv10 | 600 | K8Li4Br12 | 29.891 | 14 | −283.98918 | −0.007 | 0.0120 |
| VASP | r2scan+rvv10 (spin) | 500 | Li7Pb2 | 18.261 | 7 | −142.82864 |  | 0.0860 |
| VASP | r2scan+rvv10 | 600 | Li7Pb2 | 18.222 | 12 | −143.01987 | 0.020 | 0.0058 |
| VASP | r2scan+rvv10 | 600 | Li7Pb2 | 18.222 | 44 | −142.94910 | −0.067 | 0.0198 |
| VASP | r2scan+rvv10 (spin) | 500 | K2Li3Br5 | 27.266 | 9 | −112.13589 |  | 0.0266 |
| VASP | r2scan+rvv10 | 600 | K2Li3Br5 | 26.451 | 7 | −112.17331 | 0.007 | 0.0123 |
| VASP | r2scan+rvv10 | 600 | K2Li3Br5 | 26.451 | 35 | −112.17838 | −0.021 | 0.0117 |
